# Phonons of Au in DFT: LiInAgAuI6

Calculated with VASP (r²SCAN+rVV10) and phonopy.

## The displacements

| Run | Atom | Displacement (Å) | Energy above the undisplaced cell (meV) | Restoring force over displacement (eV/Å²) | Electronic steps |
| --- | --- | --- | --- | --- | --- |
| 1 | Au 1 | −0.0047 −0.0189 −0.0047 | 1.23 | 6.080 | 9 |
| 2 | Au 1 | 0.0047 0.0189 0.0047 | 1.23 | 6.103 | 9 |

## The run that the report quotes

```
DAV:   3    -0.133454559903E+04   -0.18280E-01   -0.39256E-01 22796   0.296E+00    0.123E+00
DAV:   4    -0.133452301640E+04    0.22583E-01   -0.93340E-02 22792   0.198E+00    0.185E-01
DAV:   5    -0.133452383312E+04   -0.81672E-03   -0.37565E-03 22934   0.471E-01    0.103E-01
DAV:   6    -0.133452396319E+04   -0.13007E-03   -0.23660E-04 24232   0.104E-01    0.297E-02
DAV:   7    -0.133452399073E+04   -0.27540E-04   -0.19019E-05 19968   0.285E-02    0.104E-02
DAV:   8    -0.133452399487E+04   -0.41364E-05   -0.12908E-06  8888   0.113E-02    0.751E-03
DAV:   9    -0.133452399512E+04   -0.25731E-06   -0.10597E-06  8120   0.749E-03
   1 F= -.13345240E+04 E0= -.13345023E+04  d E =-.434809E-01
```

```
  FREE ENERGIE OF THE ION-ELECTRON SYSTEM (eV)
  ---------------------------------------------------
  free  energy   TOTEN  =     -1334.52399512 eV

  energy  without entropy=    -1334.48051421  energy(sigma->0) =    -1334.50225467
 POSITION                                       TOTAL-FORCE (eV/Angst)
 -----------------------------------------------------------------------------------
     -6.14942      0.01886      0.00471        -0.027092     -0.115928     -0.027092
     -6.15414      2.05138      2.05138        -0.001949      0.023516      0.027302
     -2.05138    -10.25690      2.05138         0.000036     -0.000800     -0.001634
     -2.05138     -8.20552      4.10276        -0.000064      0.001438     -0.000064
     -2.05138      0.00000      0.00000         0.000388     -0.000865     -0.000008
     -4.10276      0.00000      2.05138         0.009497     -0.007897      0.009497
     -6.15414     -6.15414      2.05138        -0.000031     -0.001205      0.000853
     -6.15414     -4.10276      4.10276        -0.000959      0.011930     -0.017645
     -6.15414      4.10276      0.00000         0.000216      0.005241      0.000216
     -2.05138     -8.20552     -0.00000         0.024798      0.021928     -0.001488
     -4.10276     -8.20552      2.05138        -0.000702      0.000504     -0.000702
     -4.10276     -6.15414      4.10276        -0.000455     -0.006734     -0.000649
     -4.10276      2.05138      0.00000         0.027302      0.023516     -0.001949
     -6.15414     -4.10276     -0.00000         0.000086      0.005245      0.000086
     -6.15414     -2.05138      2.05138        -0.000681      0.011644     -0.016443
     -4.10276     -6.15414     -0.00000         0.000853     -0.001205     -0.000031
     -4.10276     -4.10276      2.05138        -0.000163      0.000977     -0.000163
     -4.10276     -2.05138      4.10276         0.000507     -0.000864     -0.001996
     -2.05138     -6.15414      2.05138        -0.000649     -0.006734     -0.000455
     -2.05138     -4.10276      4.10276        -0.000848      0.000618     -0.000848
     -4.10276    -10.25690      4.10276        -0.001634     -0.000800      0.000036
     -6.15414      0.00000      4.10276        -0.000008     -0.000865      0.000388
     -2.05138    -12.30827      4.10276         0.009123     -0.007299      0.009123
     -2.05138     -4.10276     -0.00000        -0.017645      0.011930     -0.000959
     -6.15414     -8.20552      4.10276        -0.001488      0.021928      0.024798
     -4.10276     -2.05138     -0.00000        -0.016443      0.011644     -0.000681
     -2.05138     -2.05138      2.05138        -0.001996     -0.000864      0.000507
 -----------------------------------------------------------------------------------
    total drift:                                0.000387      0.000217      0.000387
```

## Frequencies at the wave vectors that the supercell holds, in THz

(0.333, 0.333, 0.333): 1.43 1.43 3.74

(0.111, 0.444, 0.111): 1.51 1.83 4.00

(0.111, −0.222, −0.222): 1.73 1.73 3.52

(−0.333, 0.000, 0.333): 2.00 3.40 3.49

(0.444, −0.222, 0.444): 2.21 2.90 3.95

Further known sources of error: the electrons' incomplete convergence; the form of the fit or interpolation.
